# A search for hops corrected by DFT for F1-1: Cs2KZn6H12Au3N6O30

Its self-consistent runs
| Program | Functional | Cutoff (eV) | Cell | Å³/atom | k-points | Energy (eV) | Pressure (GPa) | Largest force (eV/Å) |
| --- | --- | --- | --- | --- | --- | --- | --- | --- |
| VASP | r2scan+rvv10 (charge -1) | 600 | Cs1K1Zn6Au3N6H12O30 | 12.874 | 1 | −552.83772 | 1.073 | 0.5616 |
| VASP | r2scan+rvv10 (charge -1) | 600 | Cs1K1Zn6Au3N6H12O30 | 12.874 | 1 | −552.88665 | 1.127 | 0.1115 |
| VASP | r2scan+rvv10 (charge -1) | 600 | Cs1K1Zn6Au3N6H12O30 | 12.874 | 1 | −552.60366 | 1.560 | 1.1418 |
| VASP | r2scan+rvv10 (charge -1) | 600 | Cs1K1Zn6Au3N6H12O30 | 12.874 | 1 | −552.64370 | 0.969 | 0.9814 |
| VASP | r2scan+rvv10 (charge -1) | 600 | Cs1K1Zn6Au3N6H12O30 | 12.874 | 1 | −552.65580 | 1.191 | 0.3999 |
| VASP | r2scan+rvv10 (charge -1) | 600 | Cs1K1Zn6Au3N6H12O30 | 12.874 | 1 | −552.07499 | 2.396 | 1.4972 |
| VASP | r2scan+rvv10 (charge -1) | 600 | Cs1K1Zn6Au3N6H12O30 | 12.874 | 1 | −552.16607 | 1.634 | 0.7845 |
| VASP | r2scan+rvv10 (charge -1) | 600 | Cs1K1Zn6Au3N6H12O30 | 12.874 | 1 | −552.17743 | 1.771 | 0.4712 |
| VASP | r2scan+rvv10 (charge -1) | 600 | Cs1K1Zn6Au3N6H12O30 | 12.874 | 1 | −552.14505 | 1.652 | 0.4911 |
| VASP | r2scan+rvv10 (charge -1) | 600 | Cs1K1Zn6Au3N6H12O30 | 12.874 | 1 | −552.13265 | 1.736 | 0.3655 |
| VASP | r2scan+rvv10 (charge -1) | 600 | Cs1K1Zn6Au3N6H12O30 | 12.874 | 1 | −552.11098 | 1.684 | 0.7325 |
| VASP | r2scan+rvv10 (charge -1) | 600 | Cs1K1Zn6Au3N6H12O30 | 12.874 | 1 | −552.11971 | 1.689 | 0.3515 |
| VASP | r2scan+rvv10 (charge -1) | 600 | Cs1K1Zn6Au3N6H12O30 | 12.874 | 1 | −552.10099 | 1.561 | 0.5191 |
| VASP | r2scan+rvv10 (charge -1) | 600 | Cs1K1Zn6Au3N6H12O30 | 12.874 | 1 | −552.08309 | 1.611 | 0.4450 |
| VASP | r2scan+rvv10 (charge -1) | 600 | Cs1K1Zn6Au3N6H12O30 | 12.874 | 1 | −552.03782 | 1.404 | 0.7192 |
| VASP | r2scan+rvv10 (charge -1) | 600 | Cs1K1Zn6Au3N6H12O30 | 12.874 | 1 | −552.01312 | 1.462 | 1.8009 |
